# Phonons of S69 in DFT: CsAl3HgH12

Calculated with VASP (r²SCAN+rVV10) and phonopy.

## The displacements

| Run | Atom | Displacement (Å) | Energy above the undisplaced cell (meV) | Restoring force over displacement (eV/Å²) | Electronic steps |
| --- | --- | --- | --- | --- | --- |
| 1 | H 1 | −0.0116 0.0162 −0.0013 | 0.80 | 5.575 | 10 |
| 2 | H 1 | 0.0103 −0.0031 −0.0169 | 1.35 | 6.059 | 10 |
| 3 | H 1 | −0.0121 −0.0159 −0.0002 | 0.81 | 5.158 | 10 |
| 4 | H 3 | −0.0116 0.0162 −0.0013 | 0.84 | 3.748 | 10 |
| 5 | H 3 | 0.0103 −0.0031 −0.0169 | 1.76 | 7.550 | 10 |
| 6 | H 3 | −0.0121 −0.0159 −0.0002 | 5.24 | 27.454 | 10 |
| 7 | H 5 | −0.0116 0.0162 −0.0013 | 0.11 | 1.639 | 10 |
| 8 | H 5 | 0.0103 −0.0031 −0.0169 | 1.80 | 8.143 | 11 |
| 9 | H 5 | −0.0121 −0.0159 −0.0002 | 0.20 | 1.796 | 10 |
| 10 | H 9 | −0.0116 0.0162 −0.0013 | 0.91 | 7.160 | 10 |
| 11 | H 9 | 0.0103 −0.0031 −0.0169 | 0.27 | 2.722 | 10 |
| 12 | H 9 | −0.0121 −0.0159 −0.0002 | 1.06 | 4.052 | 10 |
| 13 | H 11 | −0.0116 0.0162 −0.0013 | 0.56 | 3.338 | 10 |
| 14 | H 11 | 0.0103 −0.0031 −0.0169 | 1.21 | 6.473 | 10 |
| 15 | H 11 | −0.0121 −0.0159 −0.0002 | 1.30 | 6.653 | 11 |
| 16 | H 13 | −0.0116 0.0162 −0.0013 | 0.83 | 6.911 | 11 |
| 17 | H 13 | 0.0103 −0.0031 −0.0169 | 0.75 | 4.023 | 10 |
| 18 | H 13 | −0.0121 −0.0159 −0.0002 | 1.99 | 7.071 | 10 |
| 19 | H 19 | −0.0116 0.0162 −0.0013 | 1.68 | 6.458 | 10 |
| 20 | H 19 | 0.0103 −0.0031 −0.0169 | 1.32 | 3.973 | 10 |
| 21 | H 19 | −0.0121 −0.0159 −0.0002 | −0.01 | 6.370 | 11 |
| 22 | H 21 | −0.0116 0.0162 −0.0013 | 1.49 | 5.590 | 10 |
| 23 | H 21 | 0.0103 −0.0031 −0.0169 | 1.00 | 5.568 | 11 |
| 24 | H 21 | −0.0121 −0.0159 −0.0002 | 1.62 | 4.898 | 10 |
| 25 | H 23 | −0.0116 0.0162 −0.0013 | 0.62 | 4.148 | 10 |
| 26 | H 23 | 0.0103 −0.0031 −0.0169 | 1.17 | 8.048 | 10 |
| 27 | H 23 | −0.0121 −0.0159 −0.0002 | 6.48 | 30.557 | 10 |
| 28 | H 29 | −0.0116 0.0162 −0.0013 | 0.49 | 1.750 | 10 |
| 29 | H 29 | 0.0103 −0.0031 −0.0169 | 0.86 | 7.603 | 11 |
| 30 | H 29 | −0.0121 −0.0159 −0.0002 | 0.70 | 1.809 | 10 |
| 31 | H 33 | −0.0116 0.0162 −0.0013 | 0.99 | 6.646 | 10 |
| 32 | H 33 | 0.0103 −0.0031 −0.0169 | 0.60 | 2.930 | 10 |
| 33 | H 33 | −0.0121 −0.0159 −0.0002 | 0.46 | 3.746 | 10 |
| 34 | H 35 | −0.0116 0.0162 −0.0013 | 0.50 | 3.275 | 11 |
| 35 | H 35 | 0.0103 −0.0031 −0.0169 | 1.04 | 6.485 | 10 |
| 36 | H 35 | −0.0121 −0.0159 −0.0002 | 1.53 | 6.439 | 11 |
| 37 | Al 49 | −0.0116 0.0162 −0.0013 | 3.42 | 12.107 | 11 |
| 38 | Al 49 | 0.0103 −0.0031 −0.0169 | 2.58 | 15.846 | 11 |
| 39 | Al 49 | −0.0121 −0.0159 −0.0002 | 1.49 | 12.287 | 10 |
| 40 | Al 53 | −0.0116 0.0162 −0.0013 | 2.72 | 13.384 | 11 |
| 41 | Al 53 | 0.0103 −0.0031 −0.0169 | 2.53 | 13.600 | 11 |
| 42 | Al 53 | −0.0121 −0.0159 −0.0002 | 2.77 | 12.887 | 10 |
| 43 | Al 55 | −0.0116 0.0162 −0.0013 | 3.20 | 12.350 | 10 |
| 44 | Al 55 | 0.0103 −0.0031 −0.0169 | 3.44 | 15.699 | 10 |
| 45 | Al 55 | −0.0121 −0.0159 −0.0002 | 1.76 | 12.658 | 11 |
| 46 | Cs 61 | −0.0116 0.0162 −0.0013 | 0.89 | 1.855 | 11 |
| 47 | Cs 61 | 0.0103 −0.0031 −0.0169 | −0.54 | 1.273 | 11 |
| 48 | Cs 61 | −0.0121 −0.0159 −0.0002 | 0.68 | 2.250 | 10 |
| 49 | Hg 65 | −0.0116 0.0162 −0.0013 | 0.77 | 1.583 | 11 |
| 50 | Hg 65 | 0.0103 −0.0031 −0.0169 | 1.76 | 1.680 | 11 |
| 51 | Hg 65 | −0.0121 −0.0159 −0.0002 | 0.65 | 1.743 | 10 |
| 52 | H 1 | 0.0116 −0.0162 0.0013 | 1.47 | 5.805 | 10 |
| 53 | H 1 | −0.0103 0.0031 0.0169 | 1.01 | 5.711 | 10 |
| 54 | H 1 | 0.0121 0.0159 0.0002 | 1.21 | 4.992 | 10 |
| 55 | H 3 | 0.0116 −0.0162 0.0013 | 0.79 | 4.392 | 10 |
| 56 | H 3 | −0.0103 0.0031 0.0169 | 1.37 | 8.085 | 11 |
| 57 | H 3 | 0.0121 0.0159 0.0002 | 6.36 | 30.586 | 10 |
| 58 | H 5 | 0.0116 −0.0162 0.0013 | 0.54 | 1.631 | 10 |
| 59 | H 5 | −0.0103 0.0031 0.0169 | 1.34 | 7.584 | 11 |
| 60 | H 5 | 0.0121 0.0159 0.0002 | 0.52 | 1.804 | 10 |
| 61 | H 9 | 0.0116 −0.0162 0.0013 | 1.90 | 6.917 | 11 |
| 62 | H 9 | −0.0103 0.0031 0.0169 | 0.83 | 2.751 | 11 |
| 63 | H 9 | 0.0121 0.0159 0.0002 | 0.58 | 4.126 | 11 |
| 64 | H 11 | 0.0116 −0.0162 0.0013 | 0.77 | 3.318 | 10 |
| 65 | H 11 | −0.0103 0.0031 0.0169 | 1.34 | 6.243 | 11 |
| 66 | H 11 | 0.0121 0.0159 0.0002 | 1.37 | 6.735 | 10 |
| 67 | H 13 | 0.0116 −0.0162 0.0013 | 1.90 | 6.737 | 10 |
| 68 | H 13 | −0.0103 0.0031 0.0169 | 0.85 | 3.962 | 11 |
| 69 | H 13 | 0.0121 0.0159 0.0002 | 0.86 | 7.178 | 11 |
| 70 | H 19 | 0.0116 −0.0162 0.0013 | 0.94 | 6.634 | 11 |
| 71 | H 19 | −0.0103 0.0031 0.0169 | 0.28 | 4.025 | 11 |
| 72 | H 19 | 0.0121 0.0159 0.0002 | 2.55 | 6.300 | 10 |
| 73 | H 21 | 0.0116 −0.0162 0.0013 | 0.70 | 5.357 | 11 |
| 74 | H 21 | −0.0103 0.0031 0.0169 | 1.30 | 5.904 | 10 |
| 75 | H 21 | 0.0121 0.0159 0.0002 | 0.37 | 5.065 | 10 |
| 76 | H 23 | 0.0116 −0.0162 0.0013 | 0.91 | 3.528 | 10 |
| 77 | H 23 | −0.0103 0.0031 0.0169 | 1.95 | 7.521 | 10 |
| 78 | H 23 | 0.0121 0.0159 0.0002 | 5.10 | 27.428 | 10 |
| 79 | H 29 | 0.0116 −0.0162 0.0013 | 0.21 | 1.740 | 10 |
| 80 | H 29 | −0.0103 0.0031 0.0169 | 2.09 | 7.120 | 10 |
| 81 | H 29 | 0.0121 0.0159 0.0002 | 0.02 | 1.809 | 10 |
| 82 | H 33 | 0.0116 −0.0162 0.0013 | 1.63 | 6.481 | 10 |
| 83 | H 33 | −0.0103 0.0031 0.0169 | 0.58 | 2.967 | 10 |
| 84 | H 33 | 0.0121 0.0159 0.0002 | 1.05 | 3.800 | 11 |
| 85 | H 35 | 0.0116 −0.0162 0.0013 | 0.81 | 3.264 | 10 |
| 86 | H 35 | −0.0103 0.0031 0.0169 | 1.51 | 6.250 | 10 |
| 87 | H 35 | 0.0121 0.0159 0.0002 | 1.06 | 6.500 | 10 |
| 88 | Al 49 | 0.0116 −0.0162 0.0013 | 1.42 | 12.079 | 10 |
| 89 | Al 49 | −0.0103 0.0031 0.0169 | 3.80 | 16.029 | 10 |
| 90 | Al 49 | 0.0121 0.0159 0.0002 | 3.43 | 12.328 | 11 |
| 91 | Al 53 | 0.0116 −0.0162 0.0013 | 2.67 | 13.546 | 11 |
| 92 | Al 53 | −0.0103 0.0031 0.0169 | 2.90 | 13.552 | 11 |
| 93 | Al 53 | 0.0121 0.0159 0.0002 | 2.38 | 12.871 | 11 |
| 94 | Al 55 | 0.0116 −0.0162 0.0013 | 1.72 | 12.284 | 11 |
| 95 | Al 55 | −0.0103 0.0031 0.0169 | 2.86 | 15.804 | 11 |
| 96 | Al 55 | 0.0121 0.0159 0.0002 | 3.30 | 12.652 | 10 |
| 97 | Cs 61 | 0.0116 −0.0162 0.0013 | −0.15 | 1.869 | 10 |
| 98 | Cs 61 | −0.0103 0.0031 0.0169 | 1.05 | 1.318 | 10 |
| 99 | Cs 61 | 0.0121 0.0159 0.0002 | 0.21 | 2.211 | 10 |
| 100 | Hg 65 | 0.0116 −0.0162 0.0013 | −0.13 | 1.604 | 11 |
| 101 | Hg 65 | −0.0103 0.0031 0.0169 | −1.08 | 1.711 | 10 |
| 102 | Hg 65 | 0.0121 0.0159 0.0002 | 0.03 | 1.703 | 10 |

## The run that the report quotes

```
DAV:   4    -0.551074647725E+03    0.24316E-02   -0.45255E-02   480   0.116E+00    0.848E-01
DAV:   5    -0.551075525091E+03   -0.87737E-03   -0.38331E-03   528   0.232E-01    0.343E-01
DAV:   6    -0.551075600547E+03   -0.75456E-04   -0.12198E-03   528   0.225E-01    0.196E-01
DAV:   7    -0.551075800637E+03   -0.20009E-03   -0.14883E-04   496   0.545E-02    0.471E-02
DAV:   8    -0.551075747767E+03    0.52869E-04   -0.29965E-05   456   0.207E-02    0.324E-02
DAV:   9    -0.551075758155E+03   -0.10387E-04   -0.54441E-06   368   0.104E-02    0.695E-03
DAV:  10    -0.551075758972E+03   -0.81719E-06   -0.22873E-06   240   0.548E-03
   1 F= -.55107576E+03 E0= -.55107576E+03  d E =-.181778E-24
```

```
  FREE ENERGIE OF THE ION-ELECTRON SYSTEM (eV)
  ---------------------------------------------------
  free  energy   TOTEN  =      -551.07575897 eV

  energy  without entropy=     -551.07575897  energy(sigma->0) =     -551.07575897
 POSITION                                       TOTAL-FORCE (eV/Angst)
 -----------------------------------------------------------------------------------
     -2.27381      1.25484     -8.25318        -0.022001      0.004585     -0.004626
     -2.53034     -6.65343     -7.98646        -0.022097      0.004356     -0.004813
     -5.56359      4.20359     -3.46873        -0.370362     -0.510891      0.252310
     -5.83225     -3.72059     -3.20216        -0.012155     -0.012250      0.008118
     -2.41417     -0.33356     -6.20806        -0.015807      0.002056      0.001459
     -2.67069     -8.24183     -5.94134        -0.015743      0.002065      0.001166
     -3.90401      6.51801     -3.15218         0.018168      0.001387      0.000867
     -4.16054     -1.39027     -2.88546         0.015842     -0.002086     -0.001449
     -3.94072     -0.52072     -8.12219        -0.009534      0.022135     -0.025871
      1.91179     -0.42390     -7.77734        -0.009476      0.022074     -0.025776
     -0.73966     -8.18836     -7.52497        -0.005354      0.001650     -0.007209
     -0.48313     -0.28009     -7.79169        -0.005005      0.001802     -0.007332
      0.63042     -6.13635     -7.45858         0.001935      0.034837     -0.007181
      0.88695      1.77193     -7.72531         0.002195      0.034677     -0.007537
     -8.48650     -1.29993     -1.31619         0.009928     -0.022308      0.026618
     -2.63399     -1.20310     -0.97133         0.009454     -0.021950      0.025769
     -6.09158     -1.44374     -1.30183         0.005211     -0.001614      0.007438
     -5.83505      6.46453     -1.56856         0.004958     -0.001849      0.007333
     -4.41657      0.48218     -1.35074        -0.039464     -0.050961      0.014987
    -10.26908      0.38536     -1.69560        -0.039796     -0.050376      0.016002
     -1.31745      1.06248     -0.84748         0.042131      0.006886      0.015915
     -7.16996      0.96565     -1.19233         0.042020      0.006795      0.017013
     -5.16478      4.75423     -3.74128         0.368999      0.508953     -0.263656
     -5.42131     -3.15404     -3.47456         0.013794      0.019814     -0.020339
      0.59525     -2.68948     -7.90119        -0.042207     -0.007148     -0.016020
     -5.25726     -2.78631     -8.24604        -0.042190     -0.007130     -0.016071
     -0.74245      1.99676     -5.89136         0.012235      0.012294     -0.008118
     -0.99898     -5.91152     -5.62464         0.012148      0.012148     -0.008232
      0.54290     -4.27791     -5.84622         0.021647      0.005069     -0.023939
     -5.30961     -4.37473     -6.19107         0.021629      0.004794     -0.025445
     -1.26510      2.65090     -2.90245        -0.021780     -0.004933      0.025306
     -7.11761      2.55408     -3.24730        -0.022684     -0.006085      0.026749
     -0.83922      3.51312     -7.95224        -0.025285      0.000571     -0.014169
     -1.09575     -4.39516     -7.68552        -0.025086      0.000499     -0.013991
     -3.19436      3.60264     -8.00028         0.004352      0.011311     -0.012980
     -3.45089     -4.30564     -7.73356         0.004552      0.011302     -0.013142
      3.69438     -2.10919     -7.39793         0.039595      0.050846     -0.015103
     -2.15813     -2.20601     -7.74278         0.039635      0.050815     -0.014987
     -5.47896      2.67133     -1.40800         0.026418     -0.000427      0.014795
     -5.73548     -5.23695     -1.14128         0.025203     -0.000514      0.014283
     -3.12381      2.58181     -1.35996        -0.004425     -0.011318      0.013130
     -3.38034     -5.32647     -1.09324        -0.005086     -0.011204      0.014118
     -7.46165     -3.49576     -1.36822        -0.002071     -0.034602      0.007570
     -7.20513      4.41252     -1.63494        -0.001374     -0.033054      0.007655
     -4.04437      4.92960     -1.10706         0.021791     -0.004732      0.004539
     -4.30090     -2.97867     -0.84034         0.022049     -0.004447      0.004850
     -1.15340      1.43021     -5.61896        -0.013861     -0.019860      0.020342
     -1.40992     -6.47806     -5.35224        -0.013777     -0.019765      0.020358
     -2.22537     -0.44751     -7.84499         0.002098     -0.062576     -0.021634
      3.62714     -0.35069     -7.50014         0.001957     -0.062642     -0.020377
    -10.20184     -1.37314     -1.59338        -0.000016      0.064591      0.017748
     -4.34933     -1.27632     -1.24853        -0.001951      0.062795      0.020779
     -4.35463      1.91343     -0.34842         0.009600      0.004436     -0.005653
     -4.61116     -5.99485     -0.08170         0.011095      0.004091     -0.006665
      0.65642     -4.39903     -7.50575        -0.003286     -0.047139      0.024411
      0.91294      3.50925     -7.77248        -0.003477     -0.047145      0.026127
     -7.48765     -5.23307     -1.32105         0.003725      0.047088     -0.025397
     -7.23112      2.67520     -1.58777         0.003992      0.046490     -0.031899
     -1.96355      4.27102     -9.01183        -0.010540     -0.004736      0.005653
     -2.22007     -3.63726     -8.74510        -0.010915     -0.003905      0.005160
     -4.21953      1.52867     -4.15757         0.031297     -0.008249     -0.024415
     -4.47606     -6.37961     -3.89084         0.033445     -0.010327     -0.025044
     -2.09865      4.65578     -5.20268        -0.032993      0.010907      0.025478
     -2.35517     -3.25250     -4.93596        -0.032819      0.010012      0.026265
      0.59262     -1.32117     -5.59188         0.026082      0.000041      0.098326
     -5.25989     -1.41800     -5.93673         0.025760     -0.001548      0.099922
     -1.31481     -0.30583     -3.15680        -0.026016      0.001675     -0.099729
     -7.16732     -0.40266     -3.50165        -0.026306      0.001926     -0.099761
 -----------------------------------------------------------------------------------
    total drift:                                0.000037     -0.000014     -0.000012
```

## Frequencies at the wave vectors that the supercell holds, in THz

(0.500, 0.500, 0.500): 0.75 0.81 0.88 1.00 1.05 1.34 1.45 1.64 1.80 2.00 2.07 2.32 3.87 3.94 4.73 4.75 4.89 4.91 5.34 5.54 6.37 6.46 6.84 6.93 7.93 8.04 8.21 8.25 8.72 8.76 9.42 9.54 9.77 9.77 10.22 10.29 11.52 11.71 14.03 14.92 15.11 15.35 15.55 15.59 17.54 18.31 18.69 18.72 18.98 19.11 19.49 19.61 20.59 20.81 21.41 21.49 21.90 22.10 23.56 23.65 26.06 26.15 26.48 26.81 26.82 27.09 28.45 28.51 29.04 29.76 30.80 30.90 31.62 31.81 32.60 32.61 36.73 36.78 39.58 39.74 41.24 41.37 44.14 44.17 45.11 45.14 45.87 45.95 47.00 47.11 48.49 48.58 51.37 51.64 52.49 53.12 54.38 54.44 56.66 56.83 127.18 127.19

Further known sources of error: the mesh of k-points or wave vectors.
